# A search under pressure: Ce3Tl2Zn2O9

DFT here is VASP in r²SCAN+rVV10.

S80 at 15 GPa, as DFT relaxed it:
C2/m; a 29.911, b 3.742, c 7.614, α 90.0, β 101.2, γ 90.0
Ce 2a 0.000 0.000 0.000
Ce 4i 0.089 0.500 0.322
Ce 4i 0.409 0.000 0.185
Ce 2c 0.000 0.000 0.500
Tl 4i 0.229 0.000 0.320
Tl 4i 0.296 0.000 0.068
Zn 4i 0.349 0.500 0.875
Zn 4i 0.161 0.000 0.611
O 4i 0.357 0.500 0.141
O 4i 0.134 0.500 0.100
O 4i 0.131 0.000 0.354
O 4i 0.225 0.000 0.617
O 4i 0.045 0.500 0.033
O 4i 0.452 0.500 0.215
O 4i 0.455 0.000 0.464
O 4i 0.042 0.000 0.283
O 4i 0.363 0.000 0.391
Ce has 8 O at 2.24–2.43 Å; Tl has 3 or 4 O at 2.28–2.86 Å; Zn has 4 or 5 O at 1.92–2.06 Å; Tl–Zn contacts of 2.50 Å.

VASP's OSZICAR for S80 at 15 GPa, and the stress from its OUTCAR, to which the script adds a correction for the finite basis (the Pulay stress):
DAV:   7    -0.615875423919E+03    0.39783E+01   -0.24069E+01 12165   0.179E+01    0.488E+01
DAV:   8    -0.614590230462E+03    0.12852E+01   -0.34120E+01 10200   0.209E+01    0.459E+01
DAV:   9    -0.615589728634E+03   -0.99950E+00   -0.12703E+00 12600   0.429E+00    0.346E+01
DAV:  10    -0.615016655107E+03    0.57307E+00   -0.14458E-01 11100   0.219E+00    0.346E+01
DAV:  11    -0.612754609750E+03    0.22620E+01   -0.20729E+01 12435   0.155E+01    0.291E+01
DAV:  12    -0.612085317578E+03    0.66929E+00   -0.64539E+00 11700   0.111E+01    0.130E+01
DAV:  13    -0.612345318765E+03   -0.26000E+00   -0.14908E+00 11655   0.555E+00    0.140E+01
DAV:  14    -0.612047098300E+03    0.29822E+00   -0.46405E-01 12480   0.422E+00    0.170E+01
DAV:  15    -0.611858731845E+03    0.18837E+00   -0.24433E-01 12735   0.361E+00    0.161E+01
DAV:  16    -0.612027641999E+03   -0.16891E+00   -0.11367E-01 10890   0.258E+00    0.140E+01
DAV:  17    -0.611953505453E+03    0.74137E-01   -0.74726E-02 12075   0.247E+00    0.145E+01
DAV:  18    -0.611992759015E+03   -0.39254E-01   -0.23547E-02 10095   0.156E+00    0.159E+01
DAV:  19    -0.611919394623E+03    0.73364E-01   -0.28165E-02 10980   0.273E+00    0.130E+01
DAV:  20    -0.612325726213E+03   -0.40633E+00   -0.11139E+00 10815   0.101E+01    0.111E+01
DAV:  21    -0.612339215171E+03   -0.13489E-01   -0.37201E-01 11505   0.191E+00    0.120E+01
DAV:  22    -0.612011636680E+03    0.32758E+00   -0.76088E-01 11640   0.318E+00    0.125E+01
DAV:  23    -0.612050104086E+03   -0.38467E-01   -0.32723E-02 11265   0.967E-01    0.107E+01
DAV:  24    -0.612192054216E+03   -0.14195E+00   -0.75036E-02 11490   0.107E+00    0.110E+01
DAV:  25    -0.612169313887E+03    0.22740E-01   -0.12861E-02 11340   0.445E-01    0.115E+01
DAV:  26    -0.612153218143E+03    0.16096E-01   -0.91394E-03 12015   0.614E-01    0.124E+01
DAV:  27    -0.612190156417E+03   -0.36938E-01   -0.22131E-02 13395   0.159E+00    0.131E+01
DAV:  28    -0.612045733760E+03    0.14442E+00   -0.12235E-01 11115   0.153E+00    0.132E+01
DAV:  29    -0.612029272340E+03    0.16461E-01   -0.24145E-02 12000   0.883E-01    0.129E+01
DAV:  30    -0.611938881554E+03    0.90391E-01   -0.30028E-02 11415   0.130E+00    0.147E+01
DAV:  31    -0.611924115770E+03    0.14766E-01   -0.16318E-02 12525   0.954E-01    0.127E+01
DAV:  32    -0.611967036412E+03   -0.42921E-01   -0.13088E-02 10500   0.125E+00    0.131E+01
DAV:  33    -0.611956826606E+03    0.10210E-01   -0.65569E-03 10845   0.362E-01    0.143E+01
DAV:  34    -0.611964565327E+03   -0.77387E-02   -0.11734E-03 11355   0.248E-01    0.143E+01
DAV:  35    -0.611960938314E+03    0.36270E-02   -0.55998E-04 12870   0.202E-01    0.153E+01
DAV:  36    -0.611988599181E+03   -0.27661E-01   -0.25225E-03 11055   0.578E-01    0.137E+01
DAV:  37    -0.611991026545E+03   -0.24274E-02   -0.35796E-03 11655   0.418E-01    0.131E+01
DAV:  38    -0.611982972980E+03    0.80536E-02   -0.95941E-04 10785   0.218E-01    0.130E+01
DAV:  39    -0.611960238015E+03    0.22735E-01   -0.28695E-03 11820   0.578E-01    0.113E+01
DAV:  40    -0.611822708492E+03    0.13753E+00   -0.14119E-01 10995   0.539E+00    0.783E+00
DAV:  41    -0.611834164158E+03   -0.11456E-01   -0.15747E-01 12105   0.272E+00    0.104E+01
DAV:  42    -0.611836222618E+03   -0.20585E-02   -0.25924E-02 10740   0.763E-01    0.104E+01
DAV:  43    -0.611835185802E+03    0.10368E-02   -0.34649E-03 13320   0.363E-01    0.101E+01
DAV:  44    -0.611835138942E+03    0.46860E-04   -0.14834E-03 13365   0.250E-01    0.100E+01
DAV:  45    -0.611831803199E+03    0.33357E-02   -0.16654E-03 13500   0.852E-01    0.933E+00
DAV:  46    -0.611826748942E+03    0.50543E-02   -0.45976E-03 11370   0.598E-01    0.837E+00
DAV:  47    -0.611824295019E+03    0.24539E-02   -0.11888E-02 12810   0.182E+00    0.124E+01
DAV:  48    -0.611823336418E+03    0.95860E-03   -0.86527E-03 11850   0.337E-01    0.120E+01
DAV:  49    -0.611820144640E+03    0.31918E-02   -0.26877E-03 11745   0.404E-01    0.108E+01
DAV:  50    -0.611819358710E+03    0.78593E-03   -0.42907E-03 11865   0.106E+00    0.878E+00
DAV:  51    -0.611822166542E+03   -0.28078E-02   -0.69359E-03 12120   0.558E-01    0.674E+00
DAV:  52    -0.611823053015E+03   -0.88647E-03   -0.23999E-03 12870   0.571E-01    0.563E+00
DAV:  53    -0.611821217009E+03    0.18360E-02   -0.98666E-04 10245   0.310E-01    0.467E+00
DAV:  54    -0.611820063730E+03    0.11533E-02   -0.81267E-04 10935   0.234E-01    0.446E+00
DAV:  55    -0.611819667814E+03    0.39592E-03   -0.49128E-04 12180   0.172E-01    0.392E+00
DAV:  56    -0.611819908601E+03   -0.24079E-03   -0.15082E-04  9840   0.908E-02    0.264E+00
DAV:  57    -0.611819398412E+03    0.51019E-03   -0.32070E-04 10695   0.272E-01    0.173E+00
DAV:  58    -0.611819251019E+03    0.14739E-03   -0.45037E-04 11415   0.107E-01    0.195E+00
DAV:  59    -0.611819230383E+03    0.20636E-04   -0.16465E-04 11940   0.656E-02    0.179E+00
DAV:  60    -0.611819201407E+03    0.28976E-04   -0.37158E-05  7035   0.568E-02    0.160E+00
DAV:  61    -0.611819161467E+03    0.39940E-04   -0.35604E-05  7530   0.495E-02    0.137E+00
DAV:  62    -0.611819172556E+03   -0.11089E-04   -0.12312E-04  9195   0.173E-01    0.618E-01
DAV:  63    -0.611819178685E+03   -0.61287E-05   -0.11833E-04 10470   0.454E-02    0.420E-01
DAV:  64    -0.611819159384E+03    0.19301E-04   -0.68295E-06  5340   0.267E-02    0.366E-01
DAV:  65    -0.611819150400E+03    0.89842E-05   -0.69969E-06  4560   0.526E-02
   1 F= -.61181915E+03 E0= -.61181915E+03  d E =-.323415-100
  in kB     146.92804   146.95217   147.02585    -0.00000    -0.00000    -0.00139
  external pressure =      146.97 kB  Pullay stress =        0.00 kB

S147 at 15 GPa, as DFT relaxed it:
C2/m; a 29.938, b 3.726, c 7.528, α 90.0, β 97.7, γ 90.0
Ce 2c 0.000 0.000 0.500
Ce 2a 0.000 0.000 0.000
Ce 4i 0.408 0.000 0.201
Ce 4i 0.087 0.500 0.296
Tl 4i 0.289 0.000 0.152
Tl 4i 0.285 0.000 0.674
Zn 4i 0.156 0.000 0.572
Zn 4i 0.343 0.500 0.902
O 4i 0.134 0.500 0.575
O 4i 0.131 0.500 0.064
O 4i 0.371 0.500 0.686
O 4i 0.347 0.500 0.162
O 4i 0.450 0.500 0.223
O 4i 0.459 0.500 0.727
O 4i 0.044 0.500 0.021
O 4i 0.044 0.500 0.526
O 4i 0.215 0.000 0.518
Ce has 8 O at 2.17–2.60 Å; Tl has 3 O at 2.25–2.88 Å; Zn has 4 or 5 O at 1.88–2.02 Å.

VASP's OSZICAR for S147 at 15 GPa, and the stress from its OUTCAR, to which the script adds a correction for the finite basis (the Pulay stress):
       N       E                     dE             d eps       ncg     rms          rms(c)
DAV:   1    -0.611796038075E+03   -0.61180E+03   -0.77964E+00 10432   0.250E+01    0.156E+01
DAV:   2    -0.611231018102E+03    0.56502E+00   -0.19954E+00 10352   0.154E+01    0.164E+01
DAV:   3    -0.611268048628E+03   -0.37031E-01   -0.62409E-01 12000   0.354E+00    0.136E+01
DAV:   4    -0.611262107693E+03    0.59409E-02   -0.16653E-01 12024   0.623E+00    0.640E+00
DAV:   5    -0.611261985203E+03    0.12249E-03   -0.11328E-01 11800   0.364E+00    0.228E+00
DAV:   6    -0.611254916041E+03    0.70692E-02   -0.26364E-02 10504   0.249E+00    0.155E+00
DAV:   7    -0.611250430565E+03    0.44855E-02   -0.14840E-02 13096   0.648E-01    0.154E+00
DAV:   8    -0.611249990986E+03    0.43958E-03   -0.31960E-03  9552   0.419E-01    0.135E+00
DAV:   9    -0.611248606017E+03    0.13850E-02   -0.73481E-03 12024   0.449E-01    0.152E+00
DAV:  10    -0.611248008744E+03    0.59727E-03   -0.53363E-03 12920   0.105E+00    0.578E-01
DAV:  11    -0.611248020652E+03   -0.11909E-04   -0.22984E-03 10824   0.316E-01    0.385E-01
DAV:  12    -0.611248037512E+03   -0.16860E-04   -0.47887E-04 11848   0.911E-02    0.396E-01
DAV:  13    -0.611247981114E+03    0.56398E-04   -0.10803E-04  9360   0.654E-02    0.280E-01
DAV:  14    -0.611247930516E+03    0.50598E-04   -0.31464E-04 10584   0.177E-01    0.187E-01
DAV:  15    -0.611247936215E+03   -0.56986E-05   -0.75875E-05  8656   0.476E-02
   1 F= -.61124794E+03 E0= -.61124794E+03  d E =-.414893E-15
  in kB     152.24659   151.64423   151.12322     0.00000    -0.00000    -0.05953
  external pressure =      151.67 kB  Pullay stress =        0.00 kB

P1 at 15 GPa, as DFT relaxed it:
C2/m; a 12.749, b 3.685, c 8.976, α 90.0, β 99.5, γ 90.0
Ce 4i 0.755 0.500 0.824
Ce 2a 0.000 0.000 0.000
Tl 4i 0.628 0.500 0.458
Zn 4i 0.953 0.500 0.287
O 2d 0.000 0.500 0.500
O 4i 0.816 0.000 0.963
O 4i 0.565 0.000 0.144
O 4i 0.793 0.500 0.311
O 4i 0.569 0.500 0.775
Ce has 7 or 8 O at 2.23–2.34 Å; Tl has 6 O at 2.53–2.98 Å (uncounted ones from 3.06); Zn has 5 O at 1.90–2.09 Å.

VASP's OSZICAR for P1 at 15 GPa, and the stress from its OUTCAR, to which the script adds a correction for the finite basis (the Pulay stress):
       N       E                     dE             d eps       ncg     rms          rms(c)
DAV:   1    -0.307546056431E+03   -0.30755E+03   -0.45077E+00 12712   0.261E+01    0.281E+01
DAV:   2    -0.310041128168E+03   -0.24951E+01   -0.77757E+01 13768   0.754E+01    0.152E+01
DAV:   3    -0.308741591079E+03    0.12995E+01   -0.98294E+00 14256   0.159E+01    0.300E+01
DAV:   4    -0.308674894871E+03    0.66696E-01   -0.89246E-01 15080   0.538E+00    0.266E+01
DAV:   5    -0.307773396353E+03    0.90150E+00   -0.19338E-01 14936   0.351E+00    0.264E+01
DAV:   6    -0.305636433341E+03    0.21370E+01   -0.83570E+00 14768   0.190E+01    0.237E+01
DAV:   7    -0.305446775073E+03    0.18966E+00   -0.26361E+00 13584   0.150E+01    0.943E+00
DAV:   8    -0.305440414770E+03    0.63603E-02   -0.71344E-01 14208   0.535E+00    0.868E+00
DAV:   9    -0.305443508770E+03   -0.30940E-02   -0.10167E-01 15184   0.218E+00    0.852E+00
DAV:  10    -0.305448572433E+03   -0.50637E-02   -0.34539E-02 13280   0.970E-01    0.846E+00
DAV:  11    -0.305465074971E+03   -0.16503E-01   -0.13643E-02 13928   0.155E+00    0.824E+00
DAV:  12    -0.305447603668E+03    0.17471E-01   -0.14731E-01 13608   0.394E+00    0.565E+00
DAV:  13    -0.305463976311E+03   -0.16373E-01   -0.69457E-02 14048   0.147E+00    0.251E+00
DAV:  14    -0.305470809976E+03   -0.68337E-02   -0.73021E-03 16056   0.614E-01    0.241E+00
DAV:  15    -0.305468488283E+03    0.23217E-02   -0.28360E-02 14496   0.204E+00    0.262E+00
DAV:  16    -0.305445317868E+03    0.23170E-01   -0.15492E-02 12616   0.106E+00    0.251E+00
DAV:  17    -0.305442833593E+03    0.24843E-02   -0.54515E-03 13312   0.627E-01    0.175E+00
DAV:  18    -0.305438941491E+03    0.38921E-02   -0.31716E-03 14624   0.572E-01    0.189E+00
DAV:  19    -0.305433500077E+03    0.54414E-02   -0.62123E-03 13840   0.953E-01    0.282E+00
DAV:  20    -0.305432973195E+03    0.52688E-03   -0.50954E-03 14768   0.553E-01    0.242E+00
DAV:  21    -0.305432933031E+03    0.40164E-04   -0.12420E-03 12752   0.242E-01    0.231E+00
DAV:  22    -0.305432120874E+03    0.81216E-03   -0.11276E-03 15776   0.274E-01    0.187E+00
DAV:  23    -0.305430876429E+03    0.12444E-02   -0.13356E-03 13936   0.348E-01    0.162E+00
DAV:  24    -0.305431686769E+03   -0.81034E-03   -0.98861E-04 13568   0.418E-01    0.214E+00
DAV:  25    -0.305433478888E+03   -0.17921E-02   -0.22626E-03 14008   0.364E-01    0.175E+00
DAV:  26    -0.305431667324E+03    0.18116E-02   -0.59682E-04 11272   0.327E-01    0.112E+00
DAV:  27    -0.305430456847E+03    0.12105E-02   -0.64500E-04 13456   0.269E-01    0.705E-01
DAV:  28    -0.305429698047E+03    0.75880E-03   -0.62848E-04 13832   0.320E-01    0.420E-01
DAV:  29    -0.305429677934E+03    0.20113E-04   -0.32752E-04 13096   0.116E-01    0.525E-01
DAV:  30    -0.305429628591E+03    0.49342E-04   -0.47410E-05 13056   0.572E-02    0.502E-01
DAV:  31    -0.305429691807E+03   -0.63216E-04   -0.36444E-05 10112   0.715E-02    0.490E-01
DAV:  32    -0.305429686200E+03    0.56075E-05   -0.37523E-05 10120   0.528E-02    0.343E-01
DAV:  33    -0.305429618161E+03    0.68039E-04   -0.75467E-06  6744   0.570E-02    0.279E-01
DAV:  34    -0.305429597647E+03    0.20514E-04   -0.21832E-05  9104   0.319E-02    0.319E-01
DAV:  35    -0.305429595722E+03    0.19246E-05   -0.81146E-06  7848   0.183E-02
   1 F= -.30542960E+03 E0= -.30542960E+03  d E =-.124609E-19
  in kB     145.78373   145.98235   145.77249     0.00000     0.00000     0.00038
  external pressure =      145.85 kB  Pullay stress =        0.00 kB

CeO2 at 15 GPa, as DFT relaxed it:
Fm-3m; a 5.309, b 5.309, c 5.309, α 90.0, β 90.0, γ 90.0
Ce 4b 0.500 0.000 0.000
O 8c 0.250 0.250 0.750
Ce has 8 O at 2.30 Å.

VASP's OSZICAR for CeO2 at 15 GPa, and the stress from its OUTCAR, to which the script adds a correction for the finite basis (the Pulay stress):
       N       E                     dE             d eps       ncg     rms          rms(c)
DAV:   1    -0.535805598503E+02   -0.53581E+02   -0.10984E+00  2864   0.111E+01    0.128E+01
DAV:   2    -0.533400406092E+02    0.24052E+00   -0.26593E-01  2544   0.634E+00    0.724E+00
DAV:   3    -0.533423893270E+02   -0.23487E-02   -0.62680E-02  2944   0.178E+00    0.217E+00
DAV:   4    -0.533416219485E+02    0.76738E-03   -0.10220E-02  2896   0.126E+00    0.166E+00
DAV:   5    -0.533422496302E+02   -0.62768E-03   -0.10673E-02  2096   0.111E+00    0.618E-01
DAV:   6    -0.533420626758E+02    0.18695E-03   -0.10158E-03  3136   0.227E-01    0.924E-01
DAV:   7    -0.533405695373E+02    0.14931E-02   -0.19876E-03  1936   0.462E-01    0.670E-01
DAV:   8    -0.533405030491E+02    0.66488E-04   -0.18981E-04  2736   0.151E-01    0.605E-01
DAV:   9    -0.533404937179E+02    0.93311E-05   -0.41001E-05  2768   0.552E-02    0.751E-01
DAV:  10    -0.533404944759E+02   -0.75800E-06   -0.41876E-06  2880   0.125E-02
   1 F= -.53340494E+02 E0= -.53340494E+02  d E =-.479241E-18
  in kB     142.40744   142.40744   142.40744    -0.00000    -0.00000     0.00000
  external pressure =      142.41 kB  Pullay stress =        0.00 kB

ZnO at 15 GPa, as DFT relaxed it:
Fm-3m; a 4.168, b 4.168, c 4.168, α 90.0, β 90.0, γ 90.0
Zn 4a 0.000 0.000 0.000
O 4b 0.500 0.000 0.000
Zn has 6 O at 2.08 Å.

VASP's OSZICAR for ZnO at 15 GPa, and the stress from its OUTCAR, to which the script adds a correction for the finite basis (the Pulay stress):
       N       E                     dE             d eps       ncg     rms          rms(c)
DAV:   1    -0.174066954050E+02   -0.17407E+02   -0.68400E-01  3600   0.197E+01    0.983E-01
DAV:   2    -0.173794153626E+02    0.27280E-01   -0.14855E-01  4896   0.151E+01    0.197E-01
DAV:   3    -0.173794271332E+02   -0.11771E-04   -0.27542E-03  4672   0.139E+00    0.137E-01
DAV:   4    -0.173792072885E+02    0.21984E-03   -0.24761E-04  4048   0.394E-01    0.564E-02
DAV:   5    -0.173790810587E+02    0.12623E-03   -0.82199E-05  3856   0.108E-01    0.813E-03
DAV:   6    -0.173790820647E+02   -0.10061E-05   -0.14473E-05  4032   0.380E-02    0.494E-03
DAV:   7    -0.173790913845E+02   -0.93198E-05   -0.28877E-06  3920   0.167E-02    0.608E-04
DAV:   8    -0.173790902301E+02    0.11544E-05   -0.35576E-08  2048   0.403E-03    0.207E-04
DAV:   9    -0.173790905131E+02   -0.28293E-06   -0.87180E-09  1920   0.152E-03
   1 F= -.17379091E+02 E0= -.17379091E+02  d E =-.552745E-11
  in kB     147.84039   147.84039   147.84039    -0.00000     0.00000     0.00000
  external pressure =      147.84 kB  Pullay stress =        0.00 kB

Tl2O at 15 GPa, as DFT relaxed it:
Fd-3m (origin choice 1); a 9.500, b 9.500, c 9.500, α 90.0, β 90.0, γ 90.0
Tl 32e 0.369 0.369 0.369
O 16d 0.125 0.625 0.125
Tl has 3 O at 2.43 Å.

VASP's OSZICAR for Tl2O at 15 GPa, and the stress from its OUTCAR, to which the script adds a correction for the finite basis (the Pulay stress):
       N       E                     dE             d eps       ncg     rms          rms(c)
DAV:   1    -0.450115243915E+03   -0.45012E+03   -0.26661E+00  4608   0.180E+01    0.123E+00
DAV:   2    -0.450096406700E+03    0.18837E-01   -0.22530E-01  4952   0.545E+00    0.584E-01
DAV:   3    -0.450095400661E+03    0.10060E-02   -0.26501E-02  4776   0.168E+00    0.283E-01
DAV:   4    -0.450096055206E+03   -0.65454E-03   -0.20719E-03  4856   0.402E-01    0.135E-01
DAV:   5    -0.450096228930E+03   -0.17372E-03   -0.52371E-04  4752   0.191E-01    0.188E-02
DAV:   6    -0.450096233176E+03   -0.42467E-05   -0.15923E-05  3312   0.534E-02    0.737E-03
DAV:   7    -0.450096241580E+03   -0.84038E-05   -0.59585E-06  2512   0.213E-02    0.272E-03
DAV:   8    -0.450096244103E+03   -0.25224E-05   -0.24145E-06  2072   0.226E-02
   1 F= -.45009624E+03 E0= -.45009381E+03  d E =-.486691E-02
  in kB     146.01607   146.01607   146.01607     0.00000     0.00000    -0.00000
  external pressure =      146.02 kB  Pullay stress =        0.00 kB
